# Phonons of S111 in DFT: KAsPo3

Calculated with VASP (r²SCAN+rVV10) and phonopy.

## The displacements

| Run | Atom | Displacement (Å) | Energy above the undisplaced cell (meV) | Restoring force over displacement (eV/Å²) | Electronic steps |
| --- | --- | --- | --- | --- | --- |
| 1 | K 1 | −0.0167 −0.0110 −0.0000 | 0.19 | 1.173 | 13 |
| 2 | K 1 | −0.0022 0.0108 0.0167 | 0.22 | 1.120 | 15 |
| 3 | K 1 | 0.0017 0.0110 −0.0166 | 0.11 | 0.680 | 13 |
| 4 | As 7 | −0.0167 −0.0110 −0.0000 | 1.27 | 6.494 | 14 |
| 5 | As 7 | −0.0022 0.0108 0.0167 | 1.27 | 6.882 | 12 |
| 6 | As 7 | 0.0017 0.0110 −0.0166 | 1.39 | 6.544 | 13 |
| 7 | Po 13 | −0.0167 −0.0110 −0.0000 | 0.56 | 3.507 | 13 |
| 8 | Po 13 | −0.0022 0.0108 0.0167 | 0.79 | 3.497 | 13 |
| 9 | Po 13 | 0.0017 0.0110 −0.0166 | 0.87 | 3.846 | 13 |
| 10 | Po 16 | −0.0167 −0.0110 −0.0000 | 0.56 | 2.615 | 12 |
| 11 | Po 16 | −0.0022 0.0108 0.0167 | 0.95 | 4.338 | 14 |
| 12 | Po 16 | 0.0017 0.0110 −0.0166 | 0.82 | 3.607 | 13 |
| 13 | Po 19 | −0.0167 −0.0110 −0.0000 | 1.03 | 4.685 | 13 |
| 14 | Po 19 | −0.0022 0.0108 0.0167 | 0.61 | 4.071 | 13 |
| 15 | Po 19 | 0.0017 0.0110 −0.0166 | 1.17 | 5.339 | 13 |
| 16 | K 1 | 0.0167 0.0110 0.0000 | 0.28 | 1.210 | 12 |
| 17 | K 1 | 0.0022 −0.0108 −0.0167 | 0.23 | 1.086 | 13 |
| 18 | K 1 | −0.0017 −0.0110 0.0166 | 0.17 | 0.643 | 13 |
| 19 | As 7 | 0.0167 0.0110 0.0000 | 1.31 | 6.355 | 12 |
| 20 | As 7 | 0.0022 −0.0108 −0.0167 | 1.53 | 7.153 | 15 |
| 21 | As 7 | −0.0017 −0.0110 0.0166 | 1.24 | 6.631 | 13 |
| 22 | Po 13 | 0.0167 0.0110 0.0000 | 0.86 | 3.524 | 11 |
| 23 | Po 13 | 0.0022 −0.0108 −0.0167 | 0.55 | 3.207 | 14 |
| 24 | Po 13 | −0.0017 −0.0110 0.0166 | 0.68 | 3.890 | 13 |
| 25 | Po 16 | 0.0167 0.0110 0.0000 | 0.50 | 2.697 | 13 |
| 26 | Po 16 | 0.0022 −0.0108 −0.0167 | 0.82 | 4.532 | 12 |
| 27 | Po 16 | −0.0017 −0.0110 0.0166 | 0.60 | 3.506 | 13 |
| 28 | Po 19 | 0.0167 0.0110 0.0000 | 0.84 | 4.714 | 14 |
| 29 | Po 19 | 0.0022 −0.0108 −0.0167 | 0.96 | 3.821 | 14 |
| 30 | Po 19 | −0.0017 −0.0110 0.0166 | 0.93 | 5.125 | 16 |

## The run that the report quotes

```
DAV:   8    -0.120251753257E+04   -0.19763E-03   -0.26196E-03 11160   0.477E-01    0.196E-02
DAV:   9    -0.120251759550E+04   -0.62931E-04   -0.85653E-04 11248   0.225E-01    0.128E-02
DAV:  10    -0.120251767368E+04   -0.78183E-04   -0.85063E-04  9024   0.118E-01    0.116E-02
DAV:  11    -0.120251768760E+04   -0.13913E-04   -0.15040E-04  6008   0.432E-02    0.852E-03
DAV:  12    -0.120251768842E+04   -0.81919E-06   -0.26785E-05  5400   0.779E-02    0.316E-03
DAV:  13    -0.120251768932E+04   -0.90231E-06   -0.14975E-05  7056   0.306E-02    0.205E-03
DAV:  14    -0.120251768942E+04   -0.97469E-07   -0.35471E-06  4816   0.150E-02
   1 F= -.12025177E+04 E0= -.12024922E+04  d E =-.509594E-01
```

```
  FREE ENERGIE OF THE ION-ELECTRON SYSTEM (eV)
  ---------------------------------------------------
  free  energy   TOTEN  =     -1202.51768942 eV

  energy  without entropy=    -1202.46673001  energy(sigma->0) =    -1202.49220971
 POSITION                                       TOTAL-FORCE (eV/Angst)
 -----------------------------------------------------------------------------------
     -6.67185     -2.36971      2.20294        -0.003048      0.001843     -0.000600
     -0.65137      9.94358      2.22015        -0.004374      0.000715      0.001071
     -3.66161      3.78694      2.21155        -0.002961      0.001760     -0.001675
     -8.95484     -3.76188     -2.19618        -0.000541     -0.000926     -0.003805
     -2.93436      8.55141     -2.17897         0.002710     -0.002184      0.000471
     -5.94460      2.39477     -2.18758         0.001731     -0.001184      0.000940
     -1.84195      2.26402     -4.89214         0.112920      0.055690     -0.000448
     -6.08651      2.19226      4.53134        -0.005789     -0.003017      0.005938
     -8.13348      2.28756     -4.88446        -0.006580     -0.002413      0.006387
     -3.51970      3.98945     -4.50737        -0.041039      0.027334     -0.001600
     -7.78096      3.90668      4.91611         0.008917      0.003416     -0.003517
     -1.47273      3.89415      4.90843         0.006316      0.002323     -0.005854
     -3.49449     -1.37986      0.53953        -0.002899     -0.001249     -0.011728
     -6.79248      4.78932      0.55581        -0.004587     -0.006833     -0.006789
     -0.48425      4.77679      0.54813        -0.004415     -0.006857     -0.007201
     -2.76189      4.59903     -1.92516         0.011298     -0.012465      0.000027
     -5.77213     -1.55761     -1.93377        -0.000025     -0.016222      0.003833
     -9.07011      4.61156     -1.91748         0.008037     -0.008274     -0.000309
     -3.17131      0.31776     -3.48677        -0.043780     -0.053552      0.029621
     -7.43257      0.23499      5.93672         0.001785      0.003549      0.006907
     -0.16107      6.47440     -3.47816         0.002858      0.002476      0.004806
     -2.81374      1.39239     -0.53184         0.004896      0.008651      0.014842
     -6.11173      7.56156     -0.51555         0.006321      0.007304      0.007488
     -9.12197      1.40492     -0.52416         0.002326      0.006275      0.007018
     -3.83409      7.73932      1.95774        -0.025636     -0.005494     -0.027803
     -6.84433      1.58267      1.94913        -0.007337      0.009187      0.000499
     -0.53610      1.57014      1.94145        -0.009502      0.008040     -0.001558
     -2.17365      5.94672     -5.91275         0.002791     -0.009787     -0.003729
     -6.43490      5.86395      3.51074        -0.007136     -0.006000     -0.007471
     -9.44514     -0.29270      3.50213        -0.003254     -0.002107     -0.005762
 -----------------------------------------------------------------------------------
    total drift:                                0.000936      0.000391      0.001442
```

## Frequencies at the wave vectors that the supercell holds, in THz

(−0.333, 0.333, 0.333): 0.49 0.76 0.85 0.93 0.97 1.02 1.24 1.31 1.42 1.56 1.59 1.68 1.76 1.89 1.96 2.05 2.15 2.19 2.49 2.65 2.67 2.74 3.10 3.55 3.58 4.77 4.92 5.07 5.16 7.38
